# A search for the whole electrode reaction for S4: Sn2B2OF8

Its self-consistent runs, the preliminary ones and those for corrections included. Energies and band edges depend on the cutoff and k-points, and different programs and functionals share no zero
| Program | Functional | Cutoff (eV) | Cell | Å³/atom | k-points | Energy (eV) | Pressure (GPa) | Largest force (eV/Å) |
| --- | --- | --- | --- | --- | --- | --- | --- | --- |
| VASP | r2scan+rvv10 (spin) | 500 | Sn1B2F8 | 12.051 | 14 | −93.26068 |  | 0.1216 |
| VASP | r2scan+rvv10 | 600 | Sn1B2F8 | 11.651 | 10 | −93.29816 | −0.128 | 0.0233 |
| VASP | r2scan+rvv10 | 600 | Sn1B2F8 | 11.651 | 55 | −93.29872 | −0.155 | 0.0200 |
| VASP | r2scan+rvv10 (spin) | 500 | Sn8B4F28 | 16.553 | 5 | −411.19580 |  | 0.1145 |
| VASP | r2scan+rvv10 | 600 | Sn8B4F28 | 15.284 | 4 | −411.30180 | 0.041 | 0.0153 |
| VASP | r2scan+rvv10 | 600 | Sn8B4F28 | 15.284 | 12 | −411.30292 | −0.001 | 0.0168 |
| VASP | r2scan+rvv10 (spin) | 500 | B2F2O3Sn1 | 10.628 | 13 | −82.25696 |  | 0.0993 |
| VASP | r2scan+rvv10 | 600 | B2F2O3Sn1 | 10.230 | 13 | −82.28241 | 0.071 | 0.0109 |
| VASP | r2scan+rvv10 | 600 | B2F2O3Sn1 | 10.230 | 44 | −82.28251 | 0.005 | 0.0131 |
| VASP | r2scan+rvv10 (spin) | 500 | Li8B7 | 10.120 | 10 | −87.21470 |  | 0.0824 |
| VASP | r2scan+rvv10 | 600 | Li8B7 | 10.092 | 14 | −87.23189 | 0.002 | 0.0067 |
| VASP | r2scan+rvv10 | 600 | Li8B7 | 10.092 | 42 | −87.24188 | −0.116 | 0.0066 |
| VASP | r2scan+rvv10 (spin) | 500 | Li1F1 | 8.176 | 20 | −13.27824 |  | 0.0000 |
| VASP | r2scan+rvv10 | 600 | Li1F1 | 7.865 | 16 | −13.28396 | 0.098 | 0.0000 |
| VASP | r2scan+rvv10 | 600 | Li1F1 | 7.865 | 56 | −13.28395 | −0.220 | 0.0000 |
| VASP | r2scan+rvv10 (spin) | 500 | Li2O1 | 7.961 | 16 | −19.90133 |  | 0.0000 |
| VASP | r2scan+rvv10 | 600 | Li2O1 | 7.968 | 10 | −19.90801 | 0.002 | 0.0000 |
| VASP | r2scan+rvv10 | 600 | Li2O1 | 7.968 | 35 | −19.90823 | 0.003 | 0.0000 |
| VASP | r2scan+rvv10 (spin) | 500 | Li30Sn8 | 18.597 | 3 | −331.44026 |  | 0.0496 |
| VASP | r2scan+rvv10 | 600 | Li30Sn8 | 18.597 | 4 | −331.71190 | 0.083 | 0.0055 |
| VASP | r2scan+rvv10 | 600 | Li30Sn8 | 18.597 | 8 | −331.67429 | −0.003 | 0.0122 |
| VASP | r2scan+rvv10 (spin) | 500 | Li6B5 | 9.898 | 10 | −63.35334 |  | 0.0506 |
| VASP | r2scan+rvv10 | 600 | Li6B5 | 9.881 | 14 | −63.43737 | 0.001 | 0.0185 |
| VASP | r2scan+rvv10 | 600 | Li6B5 | 9.881 | 42 | −63.39123 | −0.014 | 0.0178 |
| VASP | r2scan+rvv10 (spin) | 500 | Li4Sn1 | 17.809 | 13 | −42.44483 |  | 0.0287 |
| VASP | r2scan+rvv10 (spin) | 600 | Li4Sn1 | 17.816 | 16 | −42.48800 | −0.004 | 0.0105 |
| VASP | r2scan+rvv10 | 500 | Li4Sn1 | 17.816 | 40 | −42.46707 |  | 0.0624 |
| VASP | r2scan+rvv10 (spin) | 500 | Li4Sn1 | 17.816 | 40 | −42.46707 |  | 0.0625 |
| VASP | r2scan+rvv10 (spin) | 600 | Li4Sn1 | 17.816 | 72 | −42.46819 | −0.093 | 0.0496 |
